# Thermal expansion and heat capacity: Cs3K4Hg9Au2Cl27, polymorph S5

The nominal charges in Cs3K4Hg9Au2Cl27 are Cs +1, K +1, Hg +2, Au +1 and Cl -1.

Thermal expansion and heat capacity of polymorph S5, from harmonic phonons in the learned potential
| At 300 K | Value | Error bar | The bar covers |
| --- | --- | --- | --- |
| Volume expansion, first order (10⁻⁶/K) | 128.8 | ±45.1 | supercell, mesh and strain; the two theories; the potential against DFT |
| Volume expansion, quasi-harmonic over volume (10⁻⁶/K) | 173.9 | ±46.7 | the two theories; the fit's range; the potential against DFT |
| Grüneisen parameter, αBV/Cv | 1.38 | ±0.48 | supercell, mesh and strain; the two theories; the potential against DFT |
| Cp (J/(K mol of atoms)) | 25.19 | ±0.97 | supercell, mesh and strain; the expansion's bar |
| Vibrational entropy (J/(K mol of atoms)) | 46.68 | ±0.15 | supercell, mesh and strain; the potential against DFT |
| Static bulk modulus (GPa) | 14.6 | ±0.1 | supercell, mesh and strain; the potential against DFT |
| Bulk modulus, quasi-harmonic over volume (GPa) | 10.0 | ±0.6 | the fit's range; the potential against DFT |
| Cp (J/(g K)) | 0.305 | ±0.012 | supercell, mesh and strain; the expansion's bar |
| Debye temperature of the hot limit, from the mean square frequency (K) | 299 | not calculated | nothing |

Linear expansion of S5 at 300 K, to first order (10⁻⁶/K)
| Run | Along a | Along b | Along c | Least principal value | Middle | Greatest |
| --- | --- | --- | --- | --- | --- | --- |
| Main | 19.9 | 45.8 | 68.9 | 9.7 | 45.6 | 73.5 |
| Repeated with other settings | 25.4 | 46.2 | 57.6 | 23.1 | 46.4 | 58.8 |

Against temperature
| T (K) | Volume expansion, first order (10⁻⁶/K) | Volume expansion, quasi-harmonic over volume (10⁻⁶/K) | Cp, first order (J/(g K)) | Bulk modulus, quasi-harmonic over volume (GPa) |
| --- | --- | --- | --- | --- |
| 100 | 114.3 | 116.0 | 0.234 | 13.0 |
| 200 | 126.1 | 145.6 | 0.285 | 11.6 |
| 300 | 128.8 | 173.9 | 0.305 | 10.0 |
| 400 | 129.8 | 214.4 | 0.317 | 8.3 |

Sources of the error bar on the first-order volume expansion of S5, added in quadrature
| Source | Arithmetic | Change (10⁻⁶/K) |
| --- | --- | --- |
| supercell, mesh and strain | 128.27 − 128.81 | −0.54 |
| the two theories | 173.95 − 128.81 | 45.14 |
| the potential against DFT | 128.81 × (1.01²/1.02 − 1) | 0.01 |

Limits and warnings
No bar covers anharmonicity beyond the quasi-harmonic level or the functional's error. The test against DFT enters only as overall ratios of the forces in a fixed cell, and strains nothing, so the potential's error can be far over these bars, most of all in the bulk modulus.
In S5 48% of the rms force at 300 K isn't harmonic, so its values at that temperature and above are rough.
No separate long-range electric term is added to the phonons, so the splitting of longitudinal from transverse optical modes is missing at Γ and rough near it.
Values above room temperature assume that the phase survives.

Wall time and hardware
The relaxation and the phonons at rest, under strain and at each volume, with their tests, in the learned potential, for S5 (45 atoms in the cell): 22 s on one H100 and 20 CPU cores, both shared with up to five other calculations.
